# Tests for magnetic moments: Dy3V3Pb2F32

The nominal charges in Dy3V3Pb2F32 are Dy +3, V +5, Pb +4 and F -1.

Our DFT code, spin-polarised r²SCAN+U with U in eV of Dy 2.68 (matched to HSE06), polymorph F1 (state F1-1), seeded moments: free atoms (some lines and columns)
Crystal: 40 atoms, lattice volume = 528.103 Å³
Starting moments: Σ|m| = 15 μB on 3 of 40 sites
SCF iter   1: F=-86569.851342 eV  dr2=4.01e3  M=2.953 μB ∫|m|=4.655 μB
SCF iter   2: F=-84726.217726 eV  dr2=5.90e3  M=0.077 μB ∫|m|=0.797 μB
SCF iter  11: F=-87452.043359 eV  dr2=2.93e3  M=4.148 μB ∫|m|=4.763 μB
SCF iter  21: F=-90391.375704 eV  dr2=6.61e-8  M=15.000 μB ∫|m|=15.127 μB
SCF converged after 21 iterations
Magnetization: 15.0000 μB (183.0000 up, 168.0000 down)
Absolute magnetization: 15.1187 μB (∫|ρ↑−ρ↓|, with the PAW one-centre terms)
E sigma→0 (E₀):  -90391.375704 eV

Our DFT code, spin-polarised r²SCAN+U with U in eV of Dy 2.68 (matched to HSE06), polymorph F1 (state F1-1), seeded moments: nominal charges (some lines and columns)
Crystal: 40 atoms, lattice volume = 528.103 Å³
Starting moments: Σ|m| = 14.25 μB on 3 of 40 sites
SCF iter   1: dr2=3.99e3  M=2.891 μB ∫|m|=4.484 μB
SCF iter   2: dr2=5.90e3  M=0.080 μB ∫|m|=0.754 μB
SCF iter  23: F=-90391.241572 eV  dr2=1.42e-2  M=15.000 μB ∫|m|=15.136 μB
SCF iter  44: F=-90391.247127 eV  dr2=8.49e-7  M=15.000 μB ∫|m|=15.138 μB
SCF converged after 44 iterations
Magnetization: 15.0000 μB (183.0000 up, 168.0000 down)
Absolute magnetization: 15.1291 μB (∫|ρ↑−ρ↓|, with the PAW one-centre terms)
E sigma→0 (E₀):  -90391.247127 eV

Our DFT code, spin-polarised r²SCAN+U with U in eV of Dy 2.68 (matched to HSE06), polymorph F1 (state F1-1), seeded moments: last state (some lines and columns)
Crystal: 40 atoms, lattice volume = 528.103 Å³
Starting moments: Σ|m| = 14.76 μB on 3 of 40 sites
SCF iter   1: dr2=4.01e3  M=2.937 μB ∫|m|=4.603 μB
SCF iter   2: dr2=5.91e3  M=0.082 μB ∫|m|=0.779 μB
SCF iter  15: F=-90389.853376 eV  dr2=1.78e0  M=15.000 μB ∫|m|=15.220 μB
SCF iter  29: F=-90391.248152 eV  dr2=1.05e-6  M=15.000 μB ∫|m|=15.137 μB
SCF converged after 29 iterations
Magnetization: 15.0000 μB (183.0000 up, 168.0000 down)
Absolute magnetization: 15.1290 μB (∫|ρ↑−ρ↓|, with the PAW one-centre terms)
E sigma→0 (E₀):  -90391.248152 eV

Our DFT code, spin-polarised r²SCAN+U with U in eV of Dy 2.7 (matched to HSE06), polymorph S1 (state F2-1), seeded moments: free atoms (some lines and columns)
Crystal: 40 atoms, lattice volume = 526.315 Å³
Starting moments: Σ|m| = 15 μB on 3 of 40 sites
SCF iter   1: F=-85329.314974 eV  dr2=5.29e3  M=5.134 μB ∫|m|=6.213 μB
SCF iter   2: F=-89686.684350 eV  dr2=5.99e2  M=20.259 μB ∫|m|=20.812 μB
SCF iter  15: F=-90265.923245 eV  dr2=1.28e2  M=15.000 μB ∫|m|=15.298 μB
SCF iter  28: F=-90391.362621 eV  dr2=2.40e-8  M=15.000 μB ∫|m|=15.132 μB
SCF converged after 28 iterations
Magnetization: 15.0000 μB (183.0000 up, 168.0000 down)
Absolute magnetization: 15.1238 μB (∫|ρ↑−ρ↓|, with the PAW one-centre terms)
E sigma→0 (E₀):  -90391.362621 eV

Our DFT code, spin-polarised r²SCAN+U with U in eV of Dy 2.7 (matched to HSE06), polymorph S1 (state F2-1), seeded moments: nominal charges (some lines and columns)
Crystal: 40 atoms, lattice volume = 526.315 Å³
Starting moments: Σ|m| = 14.25 μB on 3 of 40 sites
SCF iter   1: dr2=5.26e3  M=4.851 μB ∫|m|=5.874 μB
SCF iter   2: dr2=7.43e2  M=19.179 μB ∫|m|=19.720 μB
SCF iter  41: F=-90391.201586 eV  dr2=3.04e-5  M=15.000 μB ∫|m|=15.149 μB
SCF iter  80: F=-90391.190145 eV  dr2=6.52e-7  M=15.000 μB ∫|m|=15.151 μB
SCF converged after 80 iterations
Magnetization: 15.0000 μB (183.0000 up, 168.0000 down)
Absolute magnetization: 15.1426 μB (∫|ρ↑−ρ↓|, with the PAW one-centre terms)
E sigma→0 (E₀):  -90391.190145 eV

Our DFT code, spin-polarised r²SCAN+U with U in eV of Dy 2.7 (matched to HSE06), polymorph S1 (state F2-1), seeded moments: last state (some lines and columns)
Crystal: 40 atoms, lattice volume = 526.315 Å³
Starting moments: Σ|m| = 14.76 μB on 3 of 40 sites
SCF iter   1: dr2=5.28e3  M=5.056 μB ∫|m|=6.099 μB
SCF iter   2: dr2=6.62e2  M=19.851 μB ∫|m|=20.317 μB
SCF iter  32: F=-90391.290978 eV  dr2=1.85e-6  M=15.000 μB ∫|m|=15.141 μB
SCF iter  62: F=-90391.292780 eV  dr2=6.35e-7  M=15.000 μB ∫|m|=15.140 μB
SCF converged after 62 iterations
Magnetization: 15.0000 μB (183.0000 up, 168.0000 down)
Absolute magnetization: 15.1318 μB (∫|ρ↑−ρ↓|, with the PAW one-centre terms)
E sigma→0 (E₀):  -90391.292780 eV

Our DFT code, spin-polarised r²SCAN+U with U in eV of Dy 2.71 (matched to HSE06), polymorph F3 (state F3-1), seeded moments: free atoms (some lines and columns)
Crystal: 40 atoms, lattice volume = 523.348 Å³
Starting moments: Σ|m| = 15 μB on 3 of 40 sites
SCF iter   1: F=-85984.323457 eV  dr2=4.62e3  M=5.129 μB ∫|m|=6.237 μB
SCF iter   2: F=-89756.132769 eV  dr2=5.32e2  M=20.899 μB ∫|m|=21.356 μB
SCF iter  13: F=-88493.102074 eV  dr2=1.81e3  M=1.000 μB ∫|m|=2.123 μB
SCF iter  24: F=-90391.192495 eV  dr2=3.34e-8  M=15.000 μB ∫|m|=15.136 μB
SCF converged after 24 iterations
Magnetization: 15.0000 μB (183.0000 up, 168.0000 down)
Absolute magnetization: 15.1287 μB (∫|ρ↑−ρ↓|, with the PAW one-centre terms)
E sigma→0 (E₀):  -90391.192495 eV

Our DFT code, spin-polarised r²SCAN+U with U in eV of Dy 2.71 (matched to HSE06), polymorph F3 (state F3-1), seeded moments: nominal charges (some lines and columns)
Crystal: 40 atoms, lattice volume = 523.348 Å³
Starting moments: Σ|m| = 14.25 μB on 3 of 40 sites
SCF iter   1: dr2=4.68e3  M=4.777 μB ∫|m|=5.833 μB
SCF iter   2: dr2=5.88e2  M=20.302 μB ∫|m|=20.788 μB
SCF iter  12: F=-90337.425526 eV  dr2=6.10e1  M=16.552 μB ∫|m|=16.997 μB
SCF iter  23: F=-90391.227960 eV  dr2=2.40e-7  M=15.000 μB ∫|m|=15.134 μB
SCF converged after 23 iterations
Magnetization: 15.0000 μB (183.0000 up, 168.0000 down)
Absolute magnetization: 15.1259 μB (∫|ρ↑−ρ↓|, with the PAW one-centre terms)
E sigma→0 (E₀):  -90391.227960 eV

Our DFT code, spin-polarised r²SCAN+U with U in eV of Dy 2.71 (matched to HSE06), polymorph F3 (state F3-1), seeded moments: last state (some lines and columns)
Crystal: 40 atoms, lattice volume = 523.348 Å³
Starting moments: Σ|m| = 14.76 μB on 3 of 40 sites
SCF iter   1: dr2=4.65e3  M=4.989 μB ∫|m|=6.091 μB
SCF iter   2: dr2=5.58e2  M=10.055 μB ∫|m|=10.556 μB
SCF iter  35: F=-90220.715422 eV  dr2=1.81e2  M=15.000 μB ∫|m|=18.970 μB
SCF iter  69: F=-90391.230692 eV  dr2=2.71e-6  M=15.000 μB ∫|m|=15.131 μB
SCF converged after 69 iterations
Magnetization: 15.0000 μB (183.0000 up, 168.0000 down)
Absolute magnetization: 15.1237 μB (∫|ρ↑−ρ↓|, with the PAW one-centre terms)
E sigma→0 (E₀):  -90391.230692 eV

Our DFT code, spin-polarised r²SCAN+U with U in eV of Dy 2.69 (matched to HSE06), polymorph S10, seeded moments: free atoms (some lines and columns)
Crystal: 40 atoms, lattice volume = 524.283 Å³
Starting moments: Σ|m| = 15 μB on 3 of 40 sites
SCF iter   1: F=-86661.752702 eV  dr2=3.92e3  M=2.660 μB ∫|m|=4.444 μB
SCF iter   2: F=-88094.813314 eV  dr2=2.19e3  M=9.951 μB ∫|m|=10.690 μB
SCF iter  16: F=-89100.798887 eV  dr2=1.22e3  M=5.893 μB ∫|m|=6.727 μB
SCF iter  31: F=-90389.542482 eV  dr2=6.32e-9  M=13.000 μB ∫|m|=13.204 μB
SCF converged after 31 iterations
Magnetization: 13.0000 μB (182.0000 up, 169.0000 down)
Absolute magnetization: 13.5283 μB (∫|ρ↑−ρ↓|, with the PAW one-centre terms)
E sigma→0 (E₀):  -90389.542482 eV

Our DFT code, spin-polarised r²SCAN+U with U in eV of Dy 2.69 (matched to HSE06), polymorph S10, seeded moments: nominal charges (some lines and columns)
Crystal: 40 atoms, lattice volume = 524.283 Å³
Starting moments: Σ|m| = 14.25 μB on 3 of 40 sites
SCF iter   1: dr2=3.89e3  M=2.533 μB ∫|m|=4.238 μB
SCF iter   2: dr2=2.05e3  M=10.971 μB ∫|m|=11.572 μB
SCF iter  28: F=-90391.168617 eV  dr2=4.70e-2  M=15.000 μB ∫|m|=15.135 μB
SCF iter  54: F=-90391.192127 eV  dr2=4.68e-7  M=15.000 μB ∫|m|=15.135 μB
SCF converged after 54 iterations
Magnetization: 15.0000 μB (183.0000 up, 168.0000 down)
Absolute magnetization: 15.1272 μB (∫|ρ↑−ρ↓|, with the PAW one-centre terms)
E sigma→0 (E₀):  -90391.192127 eV

Our DFT code, spin-polarised r²SCAN+U with U in eV of Dy 2.69 (matched to HSE06), polymorph S10, seeded moments: last state (some lines and columns)
Crystal: 40 atoms, lattice volume = 524.283 Å³
Starting moments: Σ|m| = 14.76 μB on 3 of 40 sites
SCF iter   1: dr2=3.91e3  M=2.619 μB ∫|m|=4.377 μB
SCF iter   2: dr2=2.14e3  M=10.366 μB ∫|m|=11.036 μB
SCF iter  16: F=-90390.269175 eV  dr2=1.60e0  M=15.000 μB ∫|m|=15.145 μB
SCF iter  30: F=-90391.190381 eV  dr2=1.60e-6  M=15.000 μB ∫|m|=15.135 μB
SCF converged after 30 iterations
Magnetization: 15.0000 μB (183.0000 up, 168.0000 down)
Absolute magnetization: 15.1273 μB (∫|ρ↑−ρ↓|, with the PAW one-centre terms)
E sigma→0 (E₀):  -90391.190381 eV

Our DFT code, spin-polarised r²SCAN+U with U in eV of Dy 2.69 (matched to HSE06), polymorph S11, seeded moments: free atoms (some lines and columns)
Crystal: 40 atoms, lattice volume = 532.832 Å³
Starting moments: Σ|m| = 15 μB on 3 of 40 sites
SCF iter   1: F=-86390.674350 eV  dr2=4.21e3  M=6.166 μB ∫|m|=7.053 μB
SCF iter   2: F=-84819.641498 eV  dr2=5.78e3  M=0.072 μB ∫|m|=0.695 μB
SCF iter  19: F=-89945.206757 eV  dr2=4.63e2  M=-1.377 μB ∫|m|=5.040 μB
SCF iter  37: F=-90384.691091 eV  dr2=2.79e-8  M=3.000 μB ∫|m|=5.598 μB
SCF converged after 37 iterations
Magnetization: 3.0000 μB (177.0000 up, 174.0000 down)
Absolute magnetization: 8.0221 μB (∫|ρ↑−ρ↓|, with the PAW one-centre terms)
E sigma→0 (E₀):  -90384.691091 eV

Our DFT code, spin-polarised r²SCAN+U with U in eV of Dy 2.69 (matched to HSE06), polymorph S11, seeded moments: nominal charges (some lines and columns)
Crystal: 40 atoms, lattice volume = 532.832 Å³
Starting moments: Σ|m| = 14.25 μB on 3 of 40 sites
SCF iter   1: dr2=4.19e3  M=6.065 μB ∫|m|=6.904 μB
SCF iter   2: dr2=5.78e3  M=0.072 μB ∫|m|=0.673 μB
SCF iter  12: F=-90389.694780 eV  dr2=1.26e0  M=15.000 μB ∫|m|=15.227 μB
SCF iter  23: F=-90391.101769 eV  dr2=1.93e-8  M=15.000 μB ∫|m|=15.128 μB
SCF converged after 23 iterations
Magnetization: 15.0000 μB (183.0000 up, 168.0000 down)
Absolute magnetization: 15.1203 μB (∫|ρ↑−ρ↓|, with the PAW one-centre terms)
E sigma→0 (E₀):  -90391.101769 eV

Our DFT code, spin-polarised r²SCAN+U with U in eV of Dy 2.69 (matched to HSE06), polymorph S11, seeded moments: last state (some lines and columns)
Crystal: 40 atoms, lattice volume = 532.832 Å³
Starting moments: Σ|m| = 14.76 μB on 3 of 40 sites
SCF iter   1: dr2=4.21e3  M=6.122 μB ∫|m|=6.986 μB
SCF iter   2: dr2=5.79e3  M=0.072 μB ∫|m|=0.674 μB
SCF iter  10: F=-90390.830393 eV  dr2=6.66e-1  M=15.000 μB ∫|m|=15.139 μB
SCF iter  19: F=-90391.101728 eV  dr2=6.86e-6  M=15.000 μB ∫|m|=15.128 μB
SCF converged after 19 iterations
Magnetization: 15.0000 μB (183.0000 up, 168.0000 down)
Absolute magnetization: 15.1200 μB (∫|ρ↑−ρ↓|, with the PAW one-centre terms)
E sigma→0 (E₀):  -90391.101728 eV

Our DFT code, spin-polarised r²SCAN+U with U in eV of Dy 2.71 (matched to HSE06), polymorph S12, seeded moments: free atoms (some lines and columns)
Crystal: 40 atoms, lattice volume = 515.522 Å³
Starting moments: Σ|m| = 15 μB on 3 of 40 sites
SCF iter   1: F=-86376.051617 eV  dr2=4.21e3  M=3.281 μB ∫|m|=4.839 μB
SCF iter   2: F=-88966.702338 eV  dr2=1.31e3  M=15.585 μB ∫|m|=16.083 μB
SCF iter  14: F=-90290.114213 eV  dr2=9.65e1  M=14.881 μB ∫|m|=15.084 μB
SCF iter  26: F=-90391.263686 eV  dr2=1.31e-7  M=15.000 μB ∫|m|=15.128 μB
SCF converged after 26 iterations
Magnetization: 15.0000 μB (183.0000 up, 168.0000 down)
Absolute magnetization: 15.1205 μB (∫|ρ↑−ρ↓|, with the PAW one-centre terms)
E sigma→0 (E₀):  -90391.263686 eV

Our DFT code, spin-polarised r²SCAN+U with U in eV of Dy 2.71 (matched to HSE06), polymorph S12, seeded moments: nominal charges (some lines and columns)
Crystal: 40 atoms, lattice volume = 515.522 Å³
Starting moments: Σ|m| = 14.25 μB on 3 of 40 sites
SCF iter   1: dr2=4.19e3  M=3.178 μB ∫|m|=4.661 μB
SCF iter   2: dr2=1.42e3  M=15.097 μB ∫|m|=15.579 μB
SCF iter  13: F=-90389.902061 eV  dr2=1.38e0  M=15.000 μB ∫|m|=15.163 μB
SCF iter  24: F=-90391.263688 eV  dr2=8.95e-8  M=15.000 μB ∫|m|=15.128 μB
SCF converged after 24 iterations
Magnetization: 15.0000 μB (183.0000 up, 168.0000 down)
Absolute magnetization: 15.1205 μB (∫|ρ↑−ρ↓|, with the PAW one-centre terms)
E sigma→0 (E₀):  -90391.263688 eV

Our DFT code, spin-polarised r²SCAN+U with U in eV of Dy 2.71 (matched to HSE06), polymorph S12, seeded moments: last state (some lines and columns)
Crystal: 40 atoms, lattice volume = 515.522 Å³
Starting moments: Σ|m| = 14.76 μB on 3 of 40 sites
SCF iter   1: dr2=4.21e3  M=3.247 μB ∫|m|=4.771 μB
SCF iter   2: dr2=1.40e3  M=15.236 μB ∫|m|=15.722 μB
SCF iter  15: F=-90389.967054 eV  dr2=2.25e0  M=15.000 μB ∫|m|=15.101 μB
SCF iter  29: F=-90391.263463 eV  dr2=5.98e-6  M=15.000 μB ∫|m|=15.129 μB
SCF converged after 29 iterations
Magnetization: 15.0000 μB (183.0000 up, 168.0000 down)
Absolute magnetization: 15.1207 μB (∫|ρ↑−ρ↓|, with the PAW one-centre terms)
E sigma→0 (E₀):  -90391.263463 eV

Our DFT code, spin-polarised r²SCAN+U with U in eV of Dy 2.69 (matched to HSE06), polymorph S13, seeded moments: free atoms (some lines and columns)
Crystal: 40 atoms, lattice volume = 541.971 Å³
Starting moments: Σ|m| = 15 μB on 3 of 40 sites
SCF iter   1: F=-87481.979177 eV  dr2=3.07e3  M=2.401 μB ∫|m|=3.849 μB
SCF iter   2: F=-88435.748502 eV  dr2=1.84e3  M=12.092 μB ∫|m|=12.756 μB
SCF iter  20: F=-89945.748738 eV  dr2=4.20e2  M=11.000 μB ∫|m|=15.109 μB
SCF iter  38: F=-90384.145553 eV  dr2=4.00e-8  M=1.000 μB ∫|m|=3.702 μB
SCF converged after 38 iterations
Magnetization: 1.0000 μB (176.0000 up, 175.0000 down)
Absolute magnetization: 6.8643 μB (∫|ρ↑−ρ↓|, with the PAW one-centre terms)
E sigma→0 (E₀):  -90384.145553 eV

Our DFT code, spin-polarised r²SCAN+U with U in eV of Dy 2.69 (matched to HSE06), polymorph S13, seeded moments: nominal charges (some lines and columns)
Crystal: 40 atoms, lattice volume = 541.971 Å³
Starting moments: Σ|m| = 14.25 μB on 3 of 40 sites
SCF iter   1: dr2=3.08e3  M=2.368 μB ∫|m|=3.737 μB
SCF iter   2: dr2=1.97e3  M=11.281 μB ∫|m|=11.895 μB
SCF iter  27: F=-90391.053790 eV  dr2=2.50e-4  M=15.000 μB ∫|m|=15.135 μB
SCF iter  53: F=-90391.052565 eV  dr2=4.56e-7  M=15.000 μB ∫|m|=15.136 μB
SCF converged after 53 iterations
Magnetization: 15.0000 μB (183.0000 up, 168.0000 down)
Absolute magnetization: 15.1279 μB (∫|ρ↑−ρ↓|, with the PAW one-centre terms)
E sigma→0 (E₀):  -90391.052565 eV

Our DFT code, spin-polarised r²SCAN+U with U in eV of Dy 2.69 (matched to HSE06), polymorph S13, seeded moments: last state (some lines and columns)
Crystal: 40 atoms, lattice volume = 541.971 Å³
Starting moments: Σ|m| = 14.76 μB on 3 of 40 sites
SCF iter   1: dr2=3.08e3  M=2.392 μB ∫|m|=3.817 μB
SCF iter   2: dr2=1.92e3  M=11.585 μB ∫|m|=12.220 μB
SCF iter  25: F=-90390.977426 eV  dr2=1.51e-1  M=15.000 μB ∫|m|=15.143 μB
SCF iter  49: F=-90391.051841 eV  dr2=5.71e-7  M=15.000 μB ∫|m|=15.136 μB
SCF converged after 49 iterations
Magnetization: 15.0000 μB (183.0000 up, 168.0000 down)
Absolute magnetization: 15.1280 μB (∫|ρ↑−ρ↓|, with the PAW one-centre terms)
E sigma→0 (E₀):  -90391.051841 eV

Our DFT code, spin-polarised r²SCAN+U with U in eV of Dy 2.7 (matched to HSE06), polymorph S23, seeded moments: free atoms (some lines and columns)
Crystal: 40 atoms, lattice volume = 557.475 Å³
Starting moments: Σ|m| = 15 μB on 3 of 40 sites
SCF iter   1: F=-85675.946239 eV  dr2=4.93e3  M=4.571 μB ∫|m|=6.028 μB
SCF iter   2: F=-86918.265168 eV  dr2=3.41e3  M=5.000 μB ∫|m|=5.761 μB
SCF iter  16: F=-88453.121683 eV  dr2=1.87e3  M=4.979 μB ∫|m|=5.836 μB
SCF iter  31: F=-90388.774301 eV  dr2=7.87e-9  M=9.000 μB ∫|m|=11.330 μB
SCF converged after 31 iterations
Magnetization: 9.0000 μB (180.0000 up, 171.0000 down)
Absolute magnetization: 12.3612 μB (∫|ρ↑−ρ↓|, with the PAW one-centre terms)
E sigma→0 (E₀):  -90388.774301 eV

Our DFT code, spin-polarised r²SCAN+U with U in eV of Dy 2.7 (matched to HSE06), polymorph S23, seeded moments: nominal charges (some lines and columns)
Crystal: 40 atoms, lattice volume = 557.475 Å³
Starting moments: Σ|m| = 14.25 μB on 3 of 40 sites
SCF iter   1: dr2=4.91e3  M=4.497 μB ∫|m|=5.856 μB
SCF iter   2: dr2=6.33e3  M=0.116 μB ∫|m|=0.779 μB
SCF iter  12: F=-90381.828933 eV  dr2=2.63e0  M=3.000 μB ∫|m|=5.782 μB
SCF iter  22: F=-90384.693228 eV  dr2=1.72e-7  M=3.000 μB ∫|m|=5.589 μB
SCF converged after 22 iterations
Magnetization: 3.0000 μB (177.0000 up, 174.0000 down)
Absolute magnetization: 8.0676 μB (∫|ρ↑−ρ↓|, with the PAW one-centre terms)
E sigma→0 (E₀):  -90384.693228 eV

Our DFT code, spin-polarised r²SCAN+U with U in eV of Dy 2.7 (matched to HSE06), polymorph S23, seeded moments: last state (some lines and columns)
Crystal: 40 atoms, lattice volume = 557.475 Å³
Starting moments: Σ|m| = 14.75 μB on 3 of 40 sites
SCF iter   1: dr2=4.93e3  M=4.547 μB ∫|m|=5.956 μB
SCF iter   2: dr2=3.43e3  M=5.000 μB ∫|m|=5.675 μB
SCF iter  13: F=-90388.268895 eV  dr2=3.54e0  M=15.000 μB ∫|m|=15.190 μB
SCF iter  24: F=-90391.099589 eV  dr2=4.49e-6  M=15.000 μB ∫|m|=15.123 μB
SCF converged after 24 iterations
Magnetization: 15.0000 μB (183.0000 up, 168.0000 down)
Absolute magnetization: 15.1154 μB (∫|ρ↑−ρ↓|, with the PAW one-centre terms)
E sigma→0 (E₀):  -90391.099589 eV

Our DFT code, spin-polarised r²SCAN+U with U in eV of Dy 2.65 (matched to HSE06), polymorph S28, seeded moments: free atoms (some lines and columns)
Crystal: 40 atoms, lattice volume = 579.490 Å³
Starting moments: Σ|m| = 15 μB on 3 of 40 sites
SCF iter   1: F=-84904.161982 eV  dr2=5.73e3  M=6.942 μB ∫|m|=7.854 μB
SCF iter   2: F=-89129.321610 eV  dr2=1.14e3  M=17.004 μB ∫|m|=17.553 μB
SCF iter  15: F=-74179.625655 eV  dr2=1.96e4  M=0.420 μB ∫|m|=2.262 μB
SCF iter  29: F=-90391.115351 eV  dr2=2.15e-8  M=15.000 μB ∫|m|=15.123 μB
SCF converged after 29 iterations
Magnetization: 15.0000 μB (183.0000 up, 168.0000 down)
Absolute magnetization: 15.1149 μB (∫|ρ↑−ρ↓|, with the PAW one-centre terms)
E sigma→0 (E₀):  -90391.115351 eV

Our DFT code, spin-polarised r²SCAN+U with U in eV of Dy 2.65 (matched to HSE06), polymorph S28, seeded moments: nominal charges (some lines and columns)
Crystal: 40 atoms, lattice volume = 579.490 Å³
Starting moments: Σ|m| = 14.25 μB on 3 of 40 sites
SCF iter   1: dr2=5.71e3  M=6.762 μB ∫|m|=7.637 μB
SCF iter   2: dr2=1.17e3  M=17.000 μB ∫|m|=17.415 μB
SCF iter  12: F=-90383.249679 eV  dr2=1.38e1  M=15.000 μB ∫|m|=15.266 μB
SCF iter  22: F=-90391.115204 eV  dr2=1.27e-8  M=15.000 μB ∫|m|=15.122 μB
SCF converged after 22 iterations
Magnetization: 15.0000 μB (183.0000 up, 168.0000 down)
Absolute magnetization: 15.1139 μB (∫|ρ↑−ρ↓|, with the PAW one-centre terms)
E sigma→0 (E₀):  -90391.115204 eV

Our DFT code, spin-polarised r²SCAN+U with U in eV of Dy 2.65 (matched to HSE06), polymorph S28, seeded moments: last state (some lines and columns)
Crystal: 40 atoms, lattice volume = 579.490 Å³
Starting moments: Σ|m| = 14.76 μB on 3 of 40 sites
SCF iter   1: dr2=5.73e3  M=6.886 μB ∫|m|=7.771 μB
SCF iter   2: dr2=1.19e3  M=17.000 μB ∫|m|=17.345 μB
SCF iter  16: F=-90388.759200 eV  dr2=4.03e0  M=15.000 μB ∫|m|=15.114 μB
SCF iter  31: F=-90391.114984 eV  dr2=2.95e-6  M=15.000 μB ∫|m|=15.122 μB
SCF converged after 31 iterations
Magnetization: 15.0000 μB (183.0000 up, 168.0000 down)
Absolute magnetization: 15.1141 μB (∫|ρ↑−ρ↓|, with the PAW one-centre terms)
E sigma→0 (E₀):  -90391.114984 eV

Our DFT code, spin-polarised r²SCAN+U with U in eV of Dy 2.7 (matched to HSE06), polymorph S36, seeded moments: free atoms (some lines and columns)
Crystal: 40 atoms, lattice volume = 553.587 Å³
Starting moments: Σ|m| = 15 μB on 3 of 40 sites
SCF iter   1: F=-87598.517685 eV  dr2=2.96e3  M=2.906 μB ∫|m|=4.232 μB
SCF iter   2: F=-88837.691668 eV  dr2=1.43e3  M=14.491 μB ∫|m|=15.449 μB
SCF iter  31: F=-87068.906330 eV  dr2=3.35e3  M=5.000 μB ∫|m|=6.036 μB
SCF iter  61: F=-90384.115473 eV  dr2=3.66e-8  M=3.000 μB ∫|m|=3.710 μB
SCF converged after 61 iterations
Magnetization: 3.0000 μB (177.0000 up, 174.0000 down)
Absolute magnetization: 6.8653 μB (∫|ρ↑−ρ↓|, with the PAW one-centre terms)
E sigma→0 (E₀):  -90384.115473 eV

Our DFT code, spin-polarised r²SCAN+U with U in eV of Dy 2.7 (matched to HSE06), polymorph S36, seeded moments: nominal charges (some lines and columns)
Crystal: 40 atoms, lattice volume = 553.587 Å³
Starting moments: Σ|m| = 14.25 μB on 3 of 40 sites
SCF iter   1: dr2=2.93e3  M=2.704 μB ∫|m|=3.996 μB
SCF iter   2: dr2=1.46e3  M=14.396 μB ∫|m|=15.408 μB
SCF iter  12: F=-90385.865166 eV  dr2=6.71e0  M=15.000 μB ∫|m|=15.391 μB
SCF iter  22: F=-90391.127392 eV  dr2=9.81e-9  M=15.000 μB ∫|m|=15.123 μB
SCF converged after 22 iterations
Magnetization: 15.0000 μB (183.0000 up, 168.0000 down)
Absolute magnetization: 15.1148 μB (∫|ρ↑−ρ↓|, with the PAW one-centre terms)
E sigma→0 (E₀):  -90391.127392 eV

Our DFT code, spin-polarised r²SCAN+U with U in eV of Dy 2.7 (matched to HSE06), polymorph S36, seeded moments: last state (some lines and columns)
Crystal: 40 atoms, lattice volume = 553.587 Å³
Starting moments: Σ|m| = 14.76 μB on 3 of 40 sites
SCF iter   1: dr2=2.95e3  M=2.845 μB ∫|m|=4.155 μB
SCF iter   2: dr2=1.46e3  M=14.373 μB ∫|m|=15.320 μB
SCF iter  27: F=-90391.057364 eV  dr2=3.62e-5  M=15.000 μB ∫|m|=15.133 μB
SCF iter  52: F=-90391.055364 eV  dr2=8.33e-7  M=15.000 μB ∫|m|=15.133 μB
SCF converged after 52 iterations
Magnetization: 15.0000 μB (183.0000 up, 168.0000 down)
Absolute magnetization: 15.1251 μB (∫|ρ↑−ρ↓|, with the PAW one-centre terms)
E sigma→0 (E₀):  -90391.055364 eV

Our DFT code, spin-polarised r²SCAN+U with U in eV of Dy 2.66 (matched to HSE06), polymorph S41, seeded moments: free atoms (some lines and columns)
Crystal: 40 atoms, lattice volume = 578.289 Å³
Starting moments: Σ|m| = 15 μB on 3 of 40 sites
SCF iter   1: F=-84676.518523 eV  dr2=5.96e3  M=6.161 μB ∫|m|=6.991 μB
SCF iter   2: F=-88868.685985 eV  dr2=1.42e3  M=16.222 μB ∫|m|=16.526 μB
SCF iter  14: F=-90276.041679 eV  dr2=1.06e2  M=3.000 μB ∫|m|=13.919 μB
SCF iter  26: F=-90388.731032 eV  dr2=5.14e-8  M=1.000 μB ∫|m|=11.318 μB
SCF converged after 26 iterations
Magnetization: 1.0000 μB (176.0000 up, 175.0000 down)
Absolute magnetization: 12.3689 μB (∫|ρ↑−ρ↓|, with the PAW one-centre terms)
E sigma→0 (E₀):  -90388.731032 eV

Our DFT code, spin-polarised r²SCAN+U with U in eV of Dy 2.66 (matched to HSE06), polymorph S41, seeded moments: nominal charges (some lines and columns)
Crystal: 40 atoms, lattice volume = 578.289 Å³
Starting moments: Σ|m| = 14.25 μB on 3 of 40 sites
SCF iter   1: dr2=5.94e3  M=5.971 μB ∫|m|=6.763 μB
SCF iter   2: dr2=1.53e3  M=15.686 μB ∫|m|=15.930 μB
SCF iter  39: F=-90390.931428 eV  dr2=9.09e-6  M=15.000 μB ∫|m|=15.139 μB
SCF iter  76: F=-90390.936921 eV  dr2=7.35e-7  M=15.000 μB ∫|m|=15.138 μB
SCF converged after 76 iterations
Magnetization: 15.0000 μB (183.0000 up, 168.0000 down)
Absolute magnetization: 15.1296 μB (∫|ρ↑−ρ↓|, with the PAW one-centre terms)
E sigma→0 (E₀):  -90390.936921 eV

Our DFT code, spin-polarised r²SCAN+U with U in eV of Dy 2.66 (matched to HSE06), polymorph S41, seeded moments: last state (some lines and columns)
Crystal: 40 atoms, lattice volume = 578.289 Å³
Starting moments: Σ|m| = 14.76 μB on 3 of 40 sites
SCF iter   1: dr2=5.96e3  M=6.107 μB ∫|m|=6.914 μB
SCF iter   2: dr2=1.51e3  M=15.807 μB ∫|m|=16.063 μB
SCF iter  16: F=-90388.944994 eV  dr2=3.32e0  M=15.000 μB ∫|m|=15.176 μB
SCF iter  31: F=-90391.075422 eV  dr2=3.24e-6  M=15.000 μB ∫|m|=15.129 μB
SCF converged after 31 iterations
Magnetization: 15.0000 μB (183.0000 up, 168.0000 down)
Absolute magnetization: 15.1211 μB (∫|ρ↑−ρ↓|, with the PAW one-centre terms)
E sigma→0 (E₀):  -90391.075422 eV

Our DFT code, spin-polarised r²SCAN+U with U in eV of Dy 2.66 (matched to HSE06), polymorph S67, seeded moments: free atoms (some lines and columns)
Crystal: 40 atoms, lattice volume = 546.038 Å³
Starting moments: Σ|m| = 15 μB on 3 of 40 sites
SCF iter   1: F=-83755.635232 eV  dr2=6.92e3  M=6.906 μB ∫|m|=8.148 μB
SCF iter   2: F=-89682.485698 eV  dr2=6.13e2  M=21.755 μB ∫|m|=21.954 μB
SCF iter  14: F=-89515.356655 eV  dr2=8.10e2  M=7.090 μB ∫|m|=8.357 μB
SCF iter  27: F=-90388.561780 eV  dr2=1.44e-7  M=9.000 μB ∫|m|=11.317 μB
SCF converged after 27 iterations
Magnetization: 9.0000 μB (180.0000 up, 171.0000 down)
Absolute magnetization: 12.3515 μB (∫|ρ↑−ρ↓|, with the PAW one-centre terms)
E sigma→0 (E₀):  -90388.561780 eV

Our DFT code, spin-polarised r²SCAN+U with U in eV of Dy 2.66 (matched to HSE06), polymorph S67, seeded moments: nominal charges (some lines and columns)
Crystal: 40 atoms, lattice volume = 546.038 Å³
Starting moments: Σ|m| = 14.25 μB on 3 of 40 sites
SCF iter   1: dr2=6.93e3  M=6.607 μB ∫|m|=7.765 μB
SCF iter   2: dr2=6.52e2  M=21.397 μB ∫|m|=21.583 μB
SCF iter  38: F=-90390.812588 eV  dr2=2.43e-4  M=15.000 μB ∫|m|=15.137 μB
SCF iter  75: F=-90390.867376 eV  dr2=4.32e-7  M=15.000 μB ∫|m|=15.135 μB
SCF converged after 75 iterations
Magnetization: 15.0000 μB (183.0000 up, 168.0000 down)
Absolute magnetization: 15.1274 μB (∫|ρ↑−ρ↓|, with the PAW one-centre terms)
E sigma→0 (E₀):  -90390.867376 eV

Our DFT code, spin-polarised r²SCAN+U with U in eV of Dy 2.66 (matched to HSE06), polymorph S67, seeded moments: last state (some lines and columns)
Crystal: 40 atoms, lattice volume = 546.038 Å³
Starting moments: Σ|m| = 14.76 μB on 3 of 40 sites
SCF iter   1: dr2=6.93e3  M=6.820 μB ∫|m|=8.018 μB
SCF iter   2: dr2=6.25e2  M=21.698 μB ∫|m|=21.889 μB
SCF iter  15: F=-90387.663241 eV  dr2=5.55e0  M=15.000 μB ∫|m|=15.101 μB
SCF iter  29: F=-90390.892670 eV  dr2=1.36e-5  M=15.000 μB ∫|m|=15.134 μB
SCF converged after 29 iterations
Magnetization: 15.0000 μB (183.0000 up, 168.0000 down)
Absolute magnetization: 15.1259 μB (∫|ρ↑−ρ↓|, with the PAW one-centre terms)
E sigma→0 (E₀):  -90390.892670 eV

Our DFT code, spin-polarised r²SCAN+U with U in eV of Dy 2.67 (matched to HSE06), polymorph S68, seeded moments: free atoms (some lines and columns)
Crystal: 40 atoms, lattice volume = 543.988 Å³
Starting moments: Σ|m| = 15 μB on 3 of 40 sites
SCF iter   1: F=-83968.399626 eV  dr2=6.70e3  M=6.753 μB ∫|m|=7.996 μB
SCF iter   2: F=-88481.755683 eV  dr2=1.82e3  M=14.231 μB ∫|m|=14.869 μB
SCF iter  21: F=-89220.200639 eV  dr2=1.20e3  M=5.000 μB ∫|m|=5.732 μB
SCF iter  40: F=-90388.633185 eV  dr2=2.39e-7  M=11.000 μB ∫|m|=11.321 μB
SCF converged after 40 iterations
Magnetization: 11.0000 μB (181.0000 up, 170.0000 down)
Absolute magnetization: 12.3545 μB (∫|ρ↑−ρ↓|, with the PAW one-centre terms)
E sigma→0 (E₀):  -90388.633185 eV

Our DFT code, spin-polarised r²SCAN+U with U in eV of Dy 2.67 (matched to HSE06), polymorph S68, seeded moments: nominal charges (some lines and columns)
Crystal: 40 atoms, lattice volume = 543.988 Å³
Starting moments: Σ|m| = 14.25 μB on 3 of 40 sites
SCF iter   1: dr2=6.69e3  M=6.624 μB ∫|m|=7.756 μB
SCF iter   2: dr2=1.73e3  M=14.791 μB ∫|m|=15.264 μB
SCF iter  25: F=-90390.821291 eV  dr2=4.64e-3  M=15.000 μB ∫|m|=15.142 μB
SCF iter  49: F=-90390.821148 eV  dr2=6.14e-7  M=15.000 μB ∫|m|=15.136 μB
SCF converged after 49 iterations
Magnetization: 15.0000 μB (183.0000 up, 168.0000 down)
Absolute magnetization: 15.1275 μB (∫|ρ↑−ρ↓|, with the PAW one-centre terms)
E sigma→0 (E₀):  -90390.821148 eV

Our DFT code, spin-polarised r²SCAN+U with U in eV of Dy 2.67 (matched to HSE06), polymorph S68, seeded moments: last state (some lines and columns)
Crystal: 40 atoms, lattice volume = 543.988 Å³
Starting moments: Σ|m| = 14.76 μB on 3 of 40 sites
SCF iter   1: dr2=6.70e3  M=6.710 μB ∫|m|=7.904 μB
SCF iter   2: dr2=1.84e3  M=14.238 μB ∫|m|=14.847 μB
SCF iter  28: F=-90389.669480 eV  dr2=1.73e0  M=15.000 μB ∫|m|=15.149 μB
SCF iter  55: F=-90390.823697 eV  dr2=1.09e-6  M=15.000 μB ∫|m|=15.137 μB
SCF converged after 55 iterations
Magnetization: 15.0000 μB (183.0000 up, 168.0000 down)
Absolute magnetization: 15.1289 μB (∫|ρ↑−ρ↓|, with the PAW one-centre terms)
E sigma→0 (E₀):  -90390.823697 eV

Our DFT code, spin-polarised r²SCAN+U with U in eV of Dy 4.0 (a trial value), polymorph S8, seeded moments: free atoms (some lines and columns)
Crystal: 40 atoms, lattice volume = 570.474 Å³
Starting moments: Σ|m| = 15 μB on 3 of 40 sites
SCF iter   1: F=-85009.117552 eV  dr2=5.63e3  M=6.817 μB ∫|m|=7.577 μB
SCF iter   2: F=-89711.268581 eV  dr2=5.80e2  M=20.987 μB ∫|m|=21.203 μB
SCF iter  40: F=-90390.600823 eV  dr2=9.08e-4  M=15.000 μB ∫|m|=15.178 μB
SCF iter  79: F=-90390.774417 eV  dr2=4.38e-7  M=15.000 μB ∫|m|=15.175 μB
SCF converged after 79 iterations
Magnetization: 15.0000 μB (183.0000 up, 168.0000 down)
Absolute magnetization: 15.1665 μB (∫|ρ↑−ρ↓|, with the PAW one-centre terms)
E sigma→0 (E₀):  -90390.774417 eV

Our DFT code, spin-polarised r²SCAN+U with U in eV of Dy 4.0 (a trial value), polymorph S8, seeded moments: nominal charges (some lines and columns)
Crystal: 40 atoms, lattice volume = 570.474 Å³
Starting moments: Σ|m| = 14.25 μB on 3 of 40 sites
SCF iter   1: dr2=5.61e3  M=6.695 μB ∫|m|=7.404 μB
SCF iter   2: dr2=6.27e2  M=20.129 μB ∫|m|=21.041 μB
SCF iter  23: F=-90390.835581 eV  dr2=4.17e-6  M=15.000 μB ∫|m|=15.163 μB
SCF iter  45: F=-90390.825287 eV  dr2=5.19e-7  M=15.000 μB ∫|m|=15.165 μB
SCF converged after 45 iterations
Magnetization: 15.0000 μB (183.0000 up, 168.0000 down)
Absolute magnetization: 15.1566 μB (∫|ρ↑−ρ↓|, with the PAW one-centre terms)
E sigma→0 (E₀):  -90390.825287 eV

Our DFT code, spin-polarised r²SCAN+U with U in eV of Dy 4.0 (a trial value), polymorph S8, seeded moments: last state (some lines and columns)
Crystal: 40 atoms, lattice volume = 570.474 Å³
Starting moments: Σ|m| = 14.76 μB on 3 of 40 sites
SCF iter   1: dr2=5.62e3  M=6.780 μB ∫|m|=7.525 μB
SCF iter   2: dr2=5.86e2  M=20.987 μB ∫|m|=21.216 μB
SCF iter  10: F=-90390.781157 eV  dr2=5.27e-2  M=15.000 μB ∫|m|=15.160 μB
SCF iter  18: F=-90390.825840 eV  dr2=2.97e-6  M=15.000 μB ∫|m|=15.165 μB
SCF converged after 18 iterations
Magnetization: 15.0000 μB (183.0000 up, 168.0000 down)
Absolute magnetization: 15.1567 μB (∫|ρ↑−ρ↓|, with the PAW one-centre terms)
E sigma→0 (E₀):  -90390.825840 eV
